# Thermoelectric transport: BaSrHgPbO4, polymorph S6

The nominal charges in BaSrHgPbO4 are Ba +2, Sr +2, Hg +2, Pb +2 and O -2.

Seebeck coefficient from the bands alone at 300 K, by net doping, for S6 with a gap of 4.06 eV, in μV/K (VASP, r²SCAN without spin–orbit coupling; BoltzTraP2; ± is the largest change with a tenth of the k-points left out)
| State | Carriers | 10¹⁸ per cm³ | 10¹⁹ | 10²⁰ | 10¹⁹, with the rate following the density of states |
| --- | --- | --- | --- | --- | --- |
| S6 | holes (too heavy for band transport) | +669 | +471 ± 2 | +274 | +422 |
| S6 | electrons (too heavy for band transport) | −631 | −433 ± 9 | −241 | −365 |

No power factor or zT
Neither is given for holes and electrons, since their scattering wasn't calculated.
